# The removal of an element for S2: KLuBr4

Its self-consistent runs, the preliminary ones and those for corrections included. Energies and band edges depend on the cutoff and k-points, and different programs and functionals share no zero
| Program | Functional | Cutoff (eV) | Cell | Å³/atom | k-points | Energy (eV) | Pressure (GPa) | Largest force (eV/Å) |
| --- | --- | --- | --- | --- | --- | --- | --- | --- |
| VASP | r2scan+rvv10 (spin) | 500 | Lu4Br16 | 35.802 | 4 | −387.87967 |  | 0.2001 |
| VASP | r2scan+rvv10 (spin) | 600 | Lu4Br16 | 32.310 | 14 | −388.71716 | 0.007 | 0.0025 |
| VASP | r2scan+rvv10 (spin) | 600 | Lu4Br16 | 32.337 | 14 | −388.71703 | 0.005 | 0.0100 |
| VASP | r2scan+rvv10 | 600 | Lu4Br16 | 32.393 | 15 | −388.59431 | 0.002 | 0.0009 |
| VASP | r2scan+rvv10 (spin) | 500 | Lu4Br16 | 40.429 | 4 | −386.24100 |  | 0.4449 |
| VASP | r2scan+rvv10 (spin) | 600 | Lu4Br16 | 34.753 | 6 | −388.14243 | −0.033 | 0.0232 |
| VASP | r2scan+rvv10 (spin) | 600 | Lu4Br16 | 34.773 | 5 | −388.13891 | −0.001 | 0.0016 |
| VASP | r2scan+rvv10 (spin) | 600 | Lu4Br16 | 34.773 | 26 | −388.14189 | −0.007 | 0.0017 |
| VASP | r2scan+rvv10 (spin) | 600 | Lu4Br16 | 34.726 | 8 | −388.14189 | −0.001 | 0.0010 |
| VASP | r2scan+rvv10 (spin) | 500 | Lu4Br16 | 32.393 | 10 | −388.65279 |  | 0.0445 |
| VASP | r2scan+rvv10 | 500 | Lu4Br16 | 32.393 | 10 | −388.63372 |  | 0.0221 |
| VASP | r2scan+rvv10 | 600 | Lu4Br16 | 32.332 | 28 | −388.80733 | −0.002 | 0.0074 |
| VASP | r2scan+rvv10 (spin) | 600 | Lu4Br16 | 32.337 | 28 | −388.80734 | −0.001 | 0.0073 |
| VASP | r2scan+rvv10 (spin) | 600 | Lu4Br16 | 32.269 | 28 | −388.80728 | 0.036 | 0.0014 |
| VASP | r2scan+rvv10 | 500 | Lu4Br16 | 34.726 | 8 | −387.08617 |  | 0.1459 |
| VASP | r2scan+rvv10 (spin) | 500 | Lu4Br16 | 34.726 | 8 | −388.12625 |  | 0.0099 |
| VASP | r2scan+rvv10 (spin) | 500 | Lu4Br16 | 34.726 | 8 | −387.08619 |  | 0.1461 |
| VASP | r2scan+rvv10 (spin) | 500 | Lu4Br16 | 34.726 | 8 | −388.09179 |  | 0.0240 |
| VASP | r2scan+rvv10 (spin) | 500 | Lu4Br16 | 34.726 | 8 | −387.08617 |  | 0.1463 |
| VASP | r2scan+rvv10 (spin) | 500 | Lu8Br32 | 34.726 | 6 | −776.22813 |  | 0.0189 |
| VASP | r2scan+rvv10 (spin) | 500 | Lu4Br16 | 34.726 | 9 | −388.12646 |  | 0.0102 |
| VASP | r2scan+rvv10 (spin) | 500 | Lu4Br16 | 34.726 | 8 | −388.12642 |  | 0.0104 |
| VASP | r2scan+rvv10 (spin) | 500 | Lu4Br16 | 34.726 | 8 | −388.09183 |  | 0.0242 |
| VASP | r2scan+rvv10 (spin) | 600 | Lu4Br16 | 34.763 | 13 | −388.14195 | −0.010 | 0.0013 |
| VASP | r2scan+rvv10 (spin) | 600 | Lu4Br16 | 34.694 | 8 | −388.14197 | −0.000 | 0.0037 |
| VASP | r2scan+rvv10 (spin) | 600 | Lu4Br16 | 34.726 | 8 | −388.14204 | 0.000 | 0.0010 |
| VASP | r2scan+rvv10 | 600 | Lu4Br16 | 32.290 | 8 | −388.89937 | −0.020 | 0.0143 |
| VASP | r2scan+rvv10 | 600 | Lu4Br16 | 32.366 | 15 | −388.64862 | 0.002 | 0.0016 |
| VASP | r2scan+rvv10 (spin) | 500 | Lu2Br6 | 36.146 | 10 | −169.46352 |  | 0.1085 |
| VASP | r2scan+rvv10 | 600 | Lu2Br6 | 32.997 | 7 | −169.54857 | −0.035 | 0.0069 |
| VASP | r2scan+rvv10 | 600 | Lu2Br6 | 32.997 | 33 | −169.54949 | −0.031 | 0.0065 |
| VASP | r2scan+rvv10 | 600 | Lu4Br16 | 32.332 | 26 | −388.75300 | −0.010 | 0.0170 |
